# Tests for magnetic moments: Na4SrTe2F2

The nominal charges in Na4SrTe2F2 are Na +1, Sr +2, Te -2 and F -1.

Our DFT code, spin-polarised r²SCAN, polymorph F2 (state F2-1), seeded moments: parallel (some lines and columns)
Crystal: 54 atoms, lattice volume = 1200.612 Å³
Starting moments: Σ|m| = 54 μB on 54 of 54 sites
SCF iter   1: F=-149975.994522 eV  dr2=9.97e2  M=7.426 μB ∫|m|=12.405 μB
SCF iter   2: F=-150772.014222 eV  dr2=4.28e1  M=0.000 μB ∫|m|=4.322 μB
SCF iter   9: F=-150791.634254 eV  dr2=2.51e-3  M=0.000 μB ∫|m|=0.183 μB
SCF iter  17: F=-150791.636728 eV  dr2=1.30e-9  M=0.000 μB ∫|m|=0.000 μB
SCF converged after 17 iterations
Magnetization: 0.0000 μB (276.0000 up, 276.0000 down)
Absolute magnetization: 0.0001 μB (∫|ρ↑−ρ↓|, with the PAW one-centre terms)
E sigma→0 (E₀):  -150791.636728 eV

Our DFT code, spin-polarised r²SCAN, polymorph F2 (state F2-1), seeded moments: opposed 1 (some lines and columns)
Crystal: 54 atoms, lattice volume = 1200.612 Å³
Starting moments: Σ|m| = 54 μB on 54 of 54 sites
SCF iter   1: F=-150027.839487 eV  dr2=9.44e2  M=0.772 μB ∫|m|=13.469 μB
SCF iter   2: F=-150769.761161 eV  dr2=4.52e1  M=0.000 μB ∫|m|=5.144 μB
SCF iter   9: F=-150791.633562 eV  dr2=2.49e-3  M=0.000 μB ∫|m|=0.237 μB
SCF iter  17: F=-150791.636728 eV  dr2=1.34e-9  M=0.000 μB ∫|m|=0.000 μB
SCF converged after 17 iterations
Magnetization: 0.0000 μB (276.0000 up, 276.0000 down)
Absolute magnetization: 0.0001 μB (∫|ρ↑−ρ↓|, with the PAW one-centre terms)
E sigma→0 (E₀):  -150791.636728 eV

Our DFT code, spin-polarised r²SCAN, polymorph F2 (state F2-1), seeded moments: opposed 2 (some lines and columns)
Crystal: 54 atoms, lattice volume = 1200.612 Å³
Starting moments: Σ|m| = 54 μB on 54 of 54 sites
SCF iter   1: F=-150022.083868 eV  dr2=9.49e2  M=0.622 μB ∫|m|=12.266 μB
SCF iter   2: F=-150769.985211 eV  dr2=4.51e1  M=0.000 μB ∫|m|=4.826 μB
SCF iter   9: F=-150791.633826 eV  dr2=2.41e-3  M=0.000 μB ∫|m|=0.222 μB
SCF iter  17: F=-150791.636728 eV  dr2=1.29e-9  M=0.000 μB ∫|m|=0.000 μB
SCF converged after 17 iterations
Magnetization: 0.0000 μB (276.0000 up, 276.0000 down)
Absolute magnetization: 0.0001 μB (∫|ρ↑−ρ↓|, with the PAW one-centre terms)
E sigma→0 (E₀):  -150791.636728 eV
